# The study of a defect in HSE06 for F2-1: YScAl16Hg2O28

Its self-consistent runs, the preliminary ones and those for corrections included. Energies and band edges depend on the cutoff and k-points, and different programs and functionals share no zero. A gap that is reported also takes in k-points off these meshes
| Program | Functional | Cutoff (eV) | Cell | Å³/atom | k-points | Energy (eV) | Band edges on its mesh (eV) | Pressure (GPa) | Largest force (eV/Å) |
| --- | --- | --- | --- | --- | --- | --- | --- | --- | --- |
| Our DFT code | r2scan+rvv10 | 500 | Y1Hg2Sc1Al16O28 | 10.428 | 14 | −58275.98541 | 7.6039 10.6921 | 0.241 | 0.0354 |
| Our DFT code | r2scan+rvv10 | 500 | Y1Hg2Sc1Al16O28 | 10.439 | 14 | −58275.98653 | 7.5937 10.6491 | −0.003 | 0.0066 |
| Our DFT code | r2scan+rvv10 | 500 | Y1Hg2Sc1Al16O28 | 10.439 | 38 | −58275.98653 | 7.6028 10.5380 | −0.003 | 0.0064 |
| Our DFT code | r2scan (the frozen core as stored) | 500 | Y1Hg2Sc1Al16O28 | 10.439 | 14 | −58298.65036 | 7.6017 10.6741 | 0.699 | 0.0631 |
| Our DFT code | r2scan (the frozen core as stored) | 500 | Y1Hg2Sc1Al16O28 | 10.439 | 38 | −58298.65035 | 7.6109 10.5639 | 0.700 | 0.0631 |
| Our DFT code | r2scan (the frozen core as stored) | 500 | Y1Hg2Sc1Al16O28 | 10.439 | 38 | −58298.65035 | 7.6109 10.5639 |  |  |
| Our DFT code | hse06 (the frozen core as stored) | 500 | Y1Hg2Sc1Al16O28 | 10.439 | 7 | −58178.68620 | 7.0187 10.7722 |  |  |
| Our DFT code | r2scan (the frozen core as stored) | 500 | Y1Hg2Sc1Al16O28 | 10.439 | 22 | −58298.65032 | 7.6242 10.4997 | 0.700 | 0.0631 |
| VASP | r2scan | 420 | Y1Hg2Sc1Al16O28 | 10.439 | 22 | −555.96515 |  | −1.622 | 0.2229 |
| VASP | r2scan+rvv10 | 420 | Y1Hg2Sc1Al16O28 | 10.439 | 22 | −548.97003 |  | −2.660 | 0.2376 |
| Our DFT code | r2scan | 500 | Y1Hg2Sc1Al16O28 | 10.439 | 14 | −58298.63230 | 7.6107 10.6834 | 1.089 | 0.0345 |
| Our DFT code | r2scan | 500 | Y1Hg2Sc1Al16O28 | 10.439 | 38 | −58298.63229 | 7.6199 10.5731 | 1.089 | 0.0345 |
| Our DFT code | r2scan | 500 | Y1Hg2Sc1Al16O28 | 10.439 | 14 | −58298.63230 | 7.6107 10.6834 |  |  |
| Our DFT code | r2scan | 500 | Y1Hg2Sc1Al16O28 | 10.439 | 19 | −58298.63231 | 7.6107 10.5732 |  |  |

Its other runs
| Program | Run | Functional | Cutoff or basis | Atoms | k-mesh | Charge | Energy (eV) | Levels round the gap (eV) |
| --- | --- | --- | --- | --- | --- | --- | --- | --- |
| VASP | supercell | pbesol | 300 eV | 96 | one point |  | −728.16743 | 4.981 5.021 7.813 7.853 |
| VASP | supercell | pbesol | 300 eV | 96 | one point | -1 | −708.13852 | 4.903 5.052 7.478 7.788 |
| VASP | supercell | pbesol | 300 eV | 96 | one point | +1 | −719.24053 | 4.650 4.940 6.756 7.777 |
| VASP | supercell | pbesol | 300 eV | 96 | one point | +1 | −719.23721 | 4.654 4.946 6.647 7.765 |
| VASP | supercell | pbesol | 300 eV | 96 | one point | +1 | −716.86677 | 4.957 5.004 7.337 7.564 |
| VASP | supercell | pbesol | 300 eV | 96 | one point | -1 | −708.08848 | 4.960 5.018 7.780 7.862 |
| VASP | supercell | pbesol | 300 eV | 96 | one point |  | −713.29766 | 4.902 5.062 7.467 7.800; 4.670 4.950 5.340 7.523 |
| VASP | supercell | pbesol | 300 eV | 96 | one point |  | −713.32146 | 4.898 5.359 7.551 7.803; 4.706 4.933 5.579 7.625 |
| VASP | supercell | pbesol | 300 eV | 96 | one point |  | −713.29910 | 4.907 5.067 7.474 7.801; 4.663 4.955 5.339 7.533 |
| VASP | supercell | r2scan+rvv10 | 420 eV | 96 | one point |  | −1097.98931 | 4.431 4.462 7.652 7.686 |
| VASP | supercell | r2scan+rvv10 | 420 eV | 96 | one point | -1 | −1121.91380 | 4.367 4.464 7.292 7.637 |
| VASP | supercell | r2scan+rvv10 | 420 eV | 96 | one point | +1 | −1132.05227 | 4.027 4.408 6.333 7.579 |
| VASP | supercell | r2scan+rvv10 | 420 eV | 96 | one point |  | −1126.64155 | 4.341 4.791 7.330 7.604; 4.109 4.384 5.224 7.458 |
| VASP | supercell | pbesol | 300 eV | 96 | one point |  | −728.15787 | 4.930 5.066 7.582 7.958 |
| VASP | supercell | hse06 | 420 eV | 96 | one point | +1 | −830.18948 | 3.178 3.888 6.588 7.944 |
| VASP | supercell | hse06 | 420 eV | 96 | one point |  | −841.28740 | 3.870 3.872 7.996 8.031 |
| VASP | supercell | hse06 | 420 eV | 96 | one point |  | −824.55868 | 3.821 4.277 7.617 7.948; 3.306 3.858 5.327 7.819 |
| VASP | supercell | hse06 | 420 eV | 96 | one point | -1 | −819.95969 | 3.794 3.866 7.599 7.947 |
